# A shear to the peak of the stress for F1-1: ThMn3Re2

Its self-consistent runs, the preliminary ones and those for corrections included. Energies and band edges depend on the cutoff and k-points, and different programs and functionals share no zero. This build of our DFT code has its own zero of energy, so its totals and levels can't be compared with an earlier build's, and its gaps can differ too
| Program | Functional | Cutoff (eV) | Cell | Å³/atom | k-points | Energy (eV) | Pressure (GPa) | Largest force (eV/Å) |
| --- | --- | --- | --- | --- | --- | --- | --- | --- |
| Our DFT code | r2scan+rvv10 (spin) | 500 | Th6Re12Mn18 | 16.049 | 6 | −319.01649 | 1.971 | 1.4370 |
| Our DFT code | r2scan+rvv10 (spin) | 500 | Th6Re12Mn18 | 16.222 | 25 | −319.58556 | 0.010 | 0.0046 |
| Our DFT code | r2scan+rvv10 (spin) | 500 | Th6Re12Mn18 | 16.222 | 59 | −319.58712 | 0.008 | 0.0074 |
| Our DFT code | r2scan+rvv10 (spin) | 500 | Th6Re12Mn18 | 16.222 | 40 | −319.57197 | 0.055 | 0.0015 |
| Our DFT code | r2scan+rvv10 (spin) | 500 | Th6Re12Mn18 | 16.385 | 40 | −319.54042 | −1.128 | 0.0004 |
| Our DFT code | r2scan+rvv10 (spin) | 500 | Th6Re12Mn18 | 16.385 | 40 | −319.52222 | −1.326 | 0.0013 |
| Our DFT code | r2scan+rvv10 (spin) | 500 | Th6Re12Mn18 | 16.385 | 40 | −319.54452 | −1.029 | 0.0008 |
| Our DFT code | r2scan+rvv10 (spin) | 500 | Th6Re12Mn18 | 16.232 | 40 | −319.57229 | −0.003 | 0.0008 |
| Our DFT code | r2scan+rvv10 (spin) | 500 | Th6Re12Mn18 | 16.231 | 40 | −319.57229 | 0.001 | 0.0009 |
| Our DFT code | r2scan+rvv10 (spin) | 500 | Th6Re12Mn18 | 16.258 | 40 | −319.38881 | 0.095 | 0.0018 |
| Our DFT code | r2scan+rvv10 (spin) | 500 | Th6Re12Mn18 | 16.270 | 40 | −319.38924 | 0.019 | 0.0023 |
| Our DFT code | r2scan+rvv10 (spin) | 500 | Th6Re12Mn18 | 16.273 | 40 | −319.38934 | 0.003 | 0.0008 |
| Our DFT code | r2scan+rvv10 (spin) | 500 | Th6Re12Mn18 | 16.329 | 40 | −318.91678 | −0.232 | 0.0006 |
| Our DFT code | r2scan+rvv10 (spin) | 500 | Th6Re12Mn18 | 16.293 | 40 | −318.91544 | 0.038 | 0.0011 |
| Our DFT code | r2scan+rvv10 (spin) | 500 | Th6Re12Mn18 | 16.298 | 40 | −318.91590 | 0.001 | 0.0003 |
| Our DFT code | r2scan+rvv10 (spin) | 500 | Th6Re12Mn18 | 16.323 | 40 | −318.29447 | −0.091 | 0.0062 |
| Our DFT code | r2scan+rvv10 (spin) | 500 | Th6Re12Mn18 | 16.308 | 40 | −318.29440 | −0.000 | 0.0078 |
| Our DFT code | r2scan+rvv10 (spin) | 500 | Th6Re12Mn18 | 16.317 | 40 | −317.94084 | 1.534 | 0.0079 |
| Our DFT code | r2scan+rvv10 (spin) | 500 | Th6Re12Mn18 | 16.529 | 40 | −317.98293 | −0.076 | 0.0032 |
| Our DFT code | r2scan+rvv10 (spin) | 500 | Th6Re12Mn18 | 16.521 | 40 | −317.98752 | −0.031 | 0.0092 |
| Our DFT code | r2scan+rvv10 (spin) | 500 | Th6Re12Mn18 | 16.517 | 40 | −317.98724 | 0.004 | 0.0066 |
| Our DFT code | r2scan+rvv10 (spin) | 500 | Th6Re12Mn18 | 16.303 | 40 | −318.61385 | −0.099 | 0.0072 |
| Our DFT code | r2scan+rvv10 (spin) | 500 | Th6Re12Mn18 | 16.290 | 40 | −318.61381 | 0.016 | 0.0089 |
| Our DFT code | r2scan+rvv10 (spin) | 500 | Th6Re12Mn18 | 16.312 | 40 | −318.16580 | 1.467 | 0.0069 |
| Our DFT code | r2scan+rvv10 (spin) | 500 | Th6Re12Mn18 | 16.522 | 40 | −318.20607 | −0.169 | 0.0049 |
| Our DFT code | r2scan+rvv10 (spin) | 500 | Th6Re12Mn18 | 16.504 | 40 | −318.21333 | −0.042 | 0.0035 |
| Our DFT code | r2scan+rvv10 (spin) | 500 | Th6Re12Mn18 | 16.499 | 40 | −318.21319 | 0.006 | 0.0054 |
| Our DFT code | r2scan+rvv10 (spin) | 500 | Th6Re12Mn18 | 16.299 | 40 | −318.45784 | −0.047 | 0.0048 |
| Our DFT code | r2scan+rvv10 (spin) | 500 | Th6Re12Mn18 | 16.294 | 40 | −318.45778 | 0.002 | 0.0054 |
| Our DFT code | r2scan+rvv10 (spin) | 500 | Th6Re12Mn18 | 16.316 | 40 | −318.25076 | 1.345 | 0.0047 |
| Our DFT code | r2scan+rvv10 (spin) | 500 | Th6Re12Mn18 | 16.513 | 40 | −318.29057 | −0.171 | 0.0087 |
| Our DFT code | r2scan+rvv10 (spin) | 500 | Th6Re12Mn18 | 16.494 | 40 | −318.29815 | −0.041 | 0.0044 |
| Our DFT code | r2scan+rvv10 (spin) | 500 | Th6Re12Mn18 | 16.488 | 40 | −318.29806 | 0.009 | 0.0048 |
